# Local structure and the atoms' vibrations: Sn2B2OF8, polymorph S1

The nominal charges in Sn2B2OF8 are Sn +2, B +3, O -2 and F -1.

Local structure and the atoms' vibrations of polymorph S1: near contacts, from the learned potential's harmonic phonons
| Pair | Contacts in the primitive cell | Mean length (Å) | Static variance (Å²) | Thermal σ² at 20 K (Å²) | At 300 K | Range of lengths (Å) | Range of σ² at 300 K |
| --- | --- | --- | --- | --- | --- | --- | --- |
| B–O | 2 | 1.452 | 0.0000 | 0.0026 | 0.0028 | 1.447 to 1.457 | 0.0027 to 0.0028 |
| B–F | 6 | 1.404 | 0.0003 | 0.0025 | 0.0027 | 1.382 to 1.438 | 0.0024 to 0.0031 |
| Sn–O | 1 | 2.228 | 0.0000 | 0.0030 | 0.0061 | 2.228 to 2.228 | 0.0061 to 0.0061 |
| Sn–F | 5 | 2.169 | 0.0055 | 0.0033 | 0.0065 | 2.123 to 2.316 | 0.0049 to 0.0119 |

The atoms' vibrations in S1, where β is the reduced partition function ratio for a nominal isotope one unit heavier than the element's mean mass
| Element | Kinetic energy at 300 K (meV) | Mean force constant (N/m) | 1000 ln β per mass unit at 300 K | At 600 K |
| --- | --- | --- | --- | --- |
| B | 89.18 | 589 | 165.09 | 51.03 |
| O | 65.85 | 432 | 61.60 | 18.06 |
| F | 49.50 | 188 | 20.73 | 5.76 |
| Sn | 40.25 | 145 | 0.48 | 0.12 |

Limits and warnings
The motion is harmonic, so the peaks are symmetric. These values have no error bar of their own. In a shaken cell the potential's harmonic forces are 1.03 times r²SCAN+rVV10's, and σ² goes as the inverse square root of that ratio when cold and as its inverse when hot.
With the force constants interpolated between the supercell's own wave vectors, S1 has imaginary modes down to 0.30i THz, which are left out of any sum that meets them. At q = (−1/15, 1/15, 1/15) in the conventional cell's reciprocal axes, interpolation gives 0.30i THz, and a supercell that holds that wave vector gives 0.27 THz. So that mode is an artefact of the interpolation.
In S1 44% of the rms force at 600 K isn't harmonic, so its values at that temperature and above are rough.
No separate long-range electric term is added to the phonons, so the splitting of longitudinal from transverse optical modes is missing at Γ and rough near it.
Neutrons are strongly absorbed by natural B, and that absorption is left out.

Wall time and hardware
The phonons, the pair distributions and the neutron spectra together, in the learned potential, for S1 (13 atoms in the cell): 20 s on one H100 and 20 CPU cores, both shared with up to five other calculations.
